# Phonons of SrMo2PbO6 in DFT: Sr2Eu2MnMo12Pb7O36

Calculated with VASP (r²SCAN+rVV10) and phonopy.

## The displacements

| Run | Atom | Displacement (Å) | Energy above the undisplaced cell (meV) | Restoring force over displacement (eV/Å²) | Electronic steps |
| --- | --- | --- | --- | --- | --- |
| 1 | O 1 | 0.0000 0.0160 0.0121 | 0.99 | 14.339 | 15 |
| 2 | O 1 | 0.0000 −0.0160 0.0121 | 0.90 | 8.988 | 16 |
| 3 | O 1 | 0.0200 0.0000 0.0000 | 2.13 | 10.082 | 15 |
| 4 | O 3 | 0.0000 0.0160 0.0121 | 1.52 | 6.787 | 15 |
| 5 | O 3 | 0.0000 −0.0160 0.0121 | 1.71 | 7.691 | 15 |
| 6 | O 3 | 0.0200 0.0000 0.0000 | 2.27 | 10.257 | 16 |
| 7 | O 9 | 0.0000 0.0160 0.0121 | 4.06 | 18.413 | 15 |
| 8 | O 9 | 0.0200 0.0000 0.0000 | 1.06 | 7.684 | 16 |
| 9 | O 11 | 0.0000 0.0160 0.0121 | 3.79 | 17.248 | 15 |
| 10 | O 11 | 0.0200 0.0000 0.0000 | 2.41 | 6.664 | 16 |
| 11 | Sr 49 | 0.0000 0.0160 0.0121 | 1.22 | 5.316 | 14 |
| 12 | Sr 49 | 0.0200 0.0000 0.0000 | 1.95 | 7.591 | 15 |
| 13 | Mo 57 | 0.0000 0.0160 0.0121 | 6.74 | 31.378 | 16 |
| 14 | Mo 57 | 0.0000 −0.0160 0.0121 | 5.66 | 29.563 | 16 |
| 15 | Mo 57 | 0.0200 0.0000 0.0000 | 13.62 | 26.899 | 15 |
| 16 | Pb 73 | 0.0000 0.0160 0.0121 | 1.25 | 5.276 | 16 |
| 17 | Pb 73 | 0.0200 0.0000 0.0000 | 1.80 | 7.717 | 15 |
| 18 | O 1 | 0.0000 −0.0160 −0.0121 | 5.15 | 14.752 | 15 |
| 19 | O 1 | 0.0000 0.0160 −0.0121 | 3.03 | 9.036 | 14 |
| 20 | O 1 | −0.0200 0.0000 0.0000 | 2.21 | 10.016 | 16 |
| 21 | O 3 | 0.0000 −0.0160 −0.0121 | 1.51 | 6.729 | 15 |
| 22 | O 3 | 0.0000 0.0160 −0.0121 | 1.66 | 7.571 | 14 |
| 23 | O 3 | −0.0200 0.0000 0.0000 | 2.16 | 10.329 | 14 |
| 24 | O 9 | 0.0000 −0.0160 −0.0121 | 3.53 | 17.984 | 16 |
| 25 | O 9 | −0.0200 0.0000 0.0000 | 2.34 | 7.794 | 16 |
| 26 | O 11 | 0.0000 −0.0160 −0.0121 | 3.51 | 17.706 | 15 |
| 27 | O 11 | −0.0200 0.0000 0.0000 | 0.55 | 6.561 | 16 |
| 28 | Sr 49 | 0.0000 −0.0160 −0.0121 | 1.21 | 5.281 | 14 |
| 29 | Sr 49 | −0.0200 0.0000 0.0000 | 1.42 | 7.761 | 16 |
| 30 | Mo 57 | 0.0000 −0.0160 −0.0121 | 6.12 | 31.360 | 15 |
| 31 | Mo 57 | 0.0000 0.0160 −0.0121 | 6.48 | 29.601 | 15 |
| 32 | Mo 57 | −0.0200 0.0000 0.0000 | −2.41 | 27.638 | 15 |
| 33 | Pb 73 | 0.0000 −0.0160 −0.0121 | 1.26 | 5.565 | 16 |
| 34 | Pb 73 | −0.0200 0.0000 0.0000 | 1.57 | 7.530 | 16 |

## The run that the report quotes

```
DAV:   9    -0.148275294065E+04   -0.14924E-03   -0.82690E-03 11680   0.470E-01    0.439E-01
DAV:  10    -0.148275389599E+04   -0.95534E-03   -0.28055E-03 12552   0.337E-01    0.268E-01
DAV:  11    -0.148275301037E+04    0.88562E-03   -0.13034E-03 11464   0.257E-01    0.126E-01
DAV:  12    -0.148275308659E+04   -0.76223E-04   -0.65076E-04 12760   0.124E-01    0.762E-02
DAV:  13    -0.148275305446E+04    0.32136E-04   -0.17765E-04 11120   0.733E-02    0.376E-02
DAV:  14    -0.148275306873E+04   -0.14267E-04   -0.50553E-05 10936   0.311E-02    0.241E-02
DAV:  15    -0.148275307092E+04   -0.21909E-05   -0.11624E-05  6944   0.239E-02
   1 F= -.14827531E+04 E0= -.14827531E+04  d E =-.163071E-17
```

```
  FREE ENERGIE OF THE ION-ELECTRON SYSTEM (eV)
  ---------------------------------------------------
  free  energy   TOTEN  =     -1482.75307092 eV

  energy  without entropy=    -1482.75307092  energy(sigma->0) =    -1482.75307092
 POSITION                                       TOTAL-FORCE (eV/Angst)
 -----------------------------------------------------------------------------------
      5.52646      0.23827      4.44399        -0.055411      0.042896      0.215215
      5.52646      0.23827     10.24928         0.000483      0.029594      0.129072
      8.53817     -0.19764      7.44635        -0.007314      0.000272      0.006544
      8.53817     -0.19764      1.64105        -0.038807     -0.008058     -0.006040
      8.35643      0.19764      4.54370        -0.039693      0.007788      0.011876
      8.35643      0.19764     10.34899        -0.002330      0.000873     -0.008826
      5.73661     -0.23827      7.16660        -0.004953     -0.029741     -0.129157
      5.73661     -0.23827      1.36131        -0.042540     -0.038187     -0.198928
      7.03229      1.92009      2.76788        -0.002003      0.002937     -0.022167
      7.03229      1.92009      8.57317         0.024228      0.000409     -0.014596
      9.86986     -5.76028      6.16583        -0.047276      0.001388     -0.018180
      9.86986      1.92009      6.16583        -0.046346      0.000432     -0.010147
      0.10507     -3.60192      7.34664        -0.002975      0.033005      0.130743
      0.10507      4.07846      7.34664        -0.000042      0.027805      0.126224
      8.53817     -3.64255      7.44635        -0.011270     -0.002234      0.002538
      8.53817      4.03783      7.44635        -0.012327     -0.006607      0.002097
      8.35643      3.64255      4.54370        -0.004605      0.003195     -0.005421
      8.35643     -4.03783      4.54370        -0.003065     -0.000006     -0.003986
     11.15800      3.60192      4.26395         0.003799     -0.028373     -0.128072
     11.15800     -4.07846      4.26395         0.003266     -0.034528     -0.127196
      7.02474     -1.92009      9.06847         0.036579     -0.001285     -0.017213
      7.02474     -1.92009      3.26318         0.017053      0.002246     -0.008309
      9.86232      5.76028      5.67053        -0.029892     -0.001459     -0.024186
      9.86232     -1.92009      5.67053        -0.030975     -0.000824     -0.014543
      0.10507     -0.23827      7.34664         0.000321     -0.032017      0.132973
      0.10507     -0.23827      1.54134         0.000847     -0.030572      0.127734
      2.72490      0.19764      4.16424         0.001078      0.003426      0.010381
      2.72490      0.19764      9.96954         0.010786     -0.001035     -0.004691
      2.90664     -0.19764      7.06689         0.005569     -0.000697      0.006313
      2.90664     -0.19764      1.26160        -0.002072     -0.003818     -0.010973
     11.15800      0.23827      4.26395         0.004438      0.030795     -0.127380
     11.15800      0.23827     10.06925         0.007447      0.032333     -0.135075
      1.40075     -5.76028      5.94006         0.033518     -0.001018      0.019573
      1.40075      1.92009      5.94006         0.033531     -0.000011      0.020497
      4.23833      1.92009      2.54212        -0.042788      0.045801      0.015193
      4.23833      1.92009      8.34741        -0.035958     -0.005994      0.015839
      5.52646      3.60192      4.44399         0.002915     -0.031158      0.120008
      5.52646     -4.07846      4.44399         0.003119     -0.030617      0.120116
      2.72490      3.64255      4.16424         0.008755      0.003666      0.000357
      2.72490     -4.03783      4.16424         0.007875     -0.001298     -0.001133
      2.90664     -3.64255      7.06689         0.003138      0.004259      0.001560
      2.90664      4.03783      7.06689         0.001808     -0.000477     -0.000026
      5.73661     -3.60192      7.16660        -0.000118      0.030824     -0.119079
      5.73661      4.07846      7.16660        -0.002230      0.032496     -0.118872
      1.39321      5.76028      5.44476         0.050137      0.000390      0.013486
      1.39321     -1.92009      5.44476         0.050419      0.000882      0.014373
      4.23078     -1.92009      8.84271        -0.023071      0.007276      0.018576
      4.23078     -1.92009      3.03742        -0.028929     -0.055490      0.020341
      9.64520      1.92009      2.98700        -0.040841     -0.032488      0.000397
      9.64520      1.92009      8.79229        -0.010680      0.000366      0.000132
      7.24941     -1.92009      5.88965         0.026097      0.004236     -0.005622
      7.24941      5.76028      5.88965         0.029140      0.001519      0.005478
      4.01366      1.92009      5.72094        -0.020737      0.004977      0.001923
      4.01366     -5.76028      5.72094        -0.019055      0.001410      0.000233
      1.61787     -1.92009      8.62359         0.009272     -0.000077     -0.000320
      1.61787     -1.92009      2.81830         0.009879      0.002579     -0.001201
      6.84480      0.00831      2.98273         0.149209     -0.030511      0.001998
      6.86480      0.00831      8.78802        -0.373643     -0.022728      0.005294
     10.02981     -0.00831      5.88537         0.383281      0.023875     -0.013588
     10.02981     -0.00831      0.08008         0.383027      0.019302      0.031056
      6.86480      3.83188      2.98273        -0.373477      0.025996      0.008730
      6.86480     -3.84850      2.98273        -0.371852      0.021096     -0.003977
     10.02981     -3.83188      5.88537         0.410474     -0.021719      0.001527
     10.02981      3.84850      5.88537         0.410132     -0.021318      0.005865
      1.23326      0.00831      5.72522        -0.408764     -0.021883     -0.005803
      1.23326      0.00831     11.53051        -0.407649     -0.021890     -0.003390
      4.39827     -0.00831      8.62786         0.371816      0.022284     -0.004614
      4.39827     -0.00831      2.82257         0.152266      0.026005     -0.026314
      1.23326      3.83188      5.72522        -0.412855      0.022849     -0.003862
      1.23326     -3.84850      5.72522        -0.411872      0.020552     -0.005029
      4.39827     -3.83188      8.62786         0.372330     -0.042423     -0.009487
      4.39827      3.84850      8.62786         0.372250     -0.000693     -0.000987
      7.29862     -5.76028      5.81549         0.008052     -0.005502      0.009022
      7.29862      1.92009      5.81549         0.018380     -0.012872     -0.014670
      9.59599     -1.92009      8.71814         0.010286      0.000915     -0.002825
      9.59599     -1.92009      2.91284        -0.028110      0.048853     -0.007310
      1.66708      1.92009      2.89245        -0.006991     -0.005377      0.000257
      1.66708      1.92009      8.69775        -0.011346     -0.000084      0.003521
      3.96445      5.76028      5.79510        -0.008035     -0.001414      0.003842
      3.96445     -1.92009      5.79510        -0.004106     -0.005316      0.002289
 -----------------------------------------------------------------------------------
    total drift:                                0.003101      0.000075     -0.000899
```

## Frequencies at the wave vectors that the supercell holds, in THz

(0.500, 0.500, 0.000): 1.52 1.52 1.75 1.75 1.82 1.82 1.91 1.91 2.13 2.13 2.43 2.43 2.97 2.97 3.04 3.04 3.20 3.20 3.27 3.27 4.07 4.07 4.09 4.09 4.61 4.61 4.63 4.63 4.75 4.75 4.97 4.97 5.77 5.77 5.79 5.79 6.58 6.58 6.70 6.70 6.73 6.73 6.75 6.75 7.01 7.01 7.23 7.23 8.14 8.14 8.29 8.29 8.46 8.46 8.48 8.48 8.79 8.79 8.89 8.89 9.50 9.50 9.64 9.64 9.84 9.84 9.88 9.88 10.13 10.13 10.20 10.20 10.61 10.61 10.94 10.94 11.18 11.18 11.43 11.43 11.72 11.72 11.82 11.82 12.14 12.14 12.40 12.40 12.91 12.91 13.09 13.09 13.60 13.60 13.97 13.97 14.29 14.29 14.41 14.41 14.57 14.57 14.80 14.80 19.06 19.06 19.14 19.14 19.32 19.32 19.33 19.33 19.85 19.85 20.01 20.01 20.11 20.11 20.20 20.20

Further known sources of error: the mesh of k-points or wave vectors.
